# Excerpts of the DFT runs: Li5H2NO2

Calculated with VASP (r²SCAN+rVV10).

The nominal charges in Li5H2NO2 are Li +1, H +1, N -3 and O -2.

VASP, the last line of OSZICAR for every state that had DFT:
polymorph S1, state S1, 40 atoms: 1 F= -.24726727E+03 E0= -.24726727E+03  d E =-.243978E-29
    E0 / atoms = -247.26727 / 40 = -6.18168 eV
polymorph S25, state S25, 20 atoms: 1 F= -.12362982E+03 E0= -.12362982E+03  d E =-.251426E-49
    E0 / atoms = -123.62982 / 20 = -6.18149 eV
polymorph S26, state S26, 60 atoms: 1 F= -.37083758E+03 E0= -.37083758E+03  d E =-.734091E-42
    E0 / atoms = -370.83758 / 60 = -6.18063 eV
polymorph S5, state S5, 40 atoms: 1 F= -.24722393E+03 E0= -.24722393E+03  d E =-.118981E-49
    E0 / atoms = -247.22393 / 40 = -6.18060 eV
polymorph S27, state S27, 60 atoms: 1 F= -.37082460E+03 E0= -.37082460E+03  d E =-.158706E-32
    E0 / atoms = -370.82460 / 60 = -6.18041 eV
polymorph S29, state S29, 40 atoms: 1 F= -.24721664E+03 E0= -.24721664E+03  d E =-.133135E-11
    E0 / atoms = -247.21664 / 40 = -6.18042 eV
polymorph S12, state S12, 40 atoms: 1 F= -.24720183E+03 E0= -.24720183E+03  d E =-.999770E-14
    E0 / atoms = -247.20183 / 40 = -6.18005 eV
polymorph S12, state S15, 40 atoms: 1 F= -.24719780E+03 E0= -.24719780E+03  d E =-.172493E-12
    E0 / atoms = -247.19780 / 40 = -6.17995 eV
polymorph S20, state S20, 40 atoms: 1 F= -.24719316E+03 E0= -.24719316E+03  d E =-.104383E-12
    E0 / atoms = -247.19316 / 40 = -6.17983 eV
polymorph S30, state S30, 40 atoms: 1 F= -.24718711E+03 E0= -.24718711E+03  d E =-.335353E-12
    E0 / atoms = -247.18711 / 40 = -6.17968 eV
polymorph S43, state S42, 60 atoms: 1 F= -.37070085E+03 E0= -.37070085E+03  d E =-.397566E-41
    E0 / atoms = -370.70085 / 60 = -6.17835 eV
polymorph S43, state S43, 60 atoms: 1 F= -.37069277E+03 E0= -.37069277E+03  d E =-.193817E-27
    E0 / atoms = -370.69277 / 60 = -6.17821 eV
polymorph S92, state S92, 20 atoms: 1 F= -.12343137E+03 E0= -.12343137E+03  d E =-.175607E-48
    E0 / atoms = -123.43137 / 20 = -6.17157 eV
polymorph S250, state S250, 20 atoms: 1 F= -.12300131E+03 E0= -.12300131E+03  d E =-.171796E-27
    E0 / atoms = -123.00131 / 20 = -6.15007 eV
polymorph S437, state S437, 20 atoms: 1 F= -.12289183E+03 E0= -.12289183E+03  d E =-.736748E-39
    E0 / atoms = -122.89183 / 20 = -6.14459 eV
The same for the competing phases that are in no reaction up to 1200 K:
Li, 1 atom: 1 F= -.40638443E+01 E0= -.40628138E+01  d E =-.206105E-02
    E0 / atoms = -4.06281 / 1 = -4.06281 eV

VASP's OSZICAR for state S26:
       N       E                     dE             d eps       ncg     rms          rms(c)
DAV:   1    -0.370909240643E+03   -0.37091E+03   -0.55960E+00 10016   0.152E+01    0.527E+00
DAV:   2    -0.370918066452E+03   -0.88258E-02   -0.84920E-01 10208   0.423E+00    0.362E+00
DAV:   3    -0.370847540946E+03    0.70526E-01   -0.61181E-02 11384   0.292E+00    0.397E-01
DAV:   4    -0.370844514080E+03    0.30269E-02   -0.52974E-02 10272   0.832E-01    0.307E-01
DAV:   5    -0.370839580391E+03    0.49337E-02   -0.67898E-03 11280   0.371E-01    0.199E-01
DAV:   6    -0.370839107584E+03    0.47281E-03   -0.10044E-03 11128   0.215E-01    0.130E-01
DAV:   7    -0.370837420250E+03    0.16873E-02   -0.94250E-04 11672   0.406E-01    0.476E-02
DAV:   8    -0.370837553014E+03   -0.13276E-03   -0.11452E-03 10776   0.140E-01    0.327E-02
DAV:   9    -0.370837590588E+03   -0.37574E-04   -0.64848E-05  8968   0.323E-02    0.237E-02
DAV:  10    -0.370837578321E+03    0.12267E-04   -0.10932E-05  6368   0.359E-02
   1 F= -.37083758E+03 E0= -.37083758E+03  d E =-.734091E-42

VASP's OUTCAR for state S26, positions and forces, with the atoms in the order H H H H H H H H H H H H Li Li Li Li Li Li Li Li Li Li Li Li Li Li Li Li Li Li Li Li Li Li Li Li Li Li Li Li Li Li N N N N N N O O O O O O O O O O O O:
 POSITION                                       TOTAL-FORCE (eV/Angst)
 -----------------------------------------------------------------------------------
      5.92671      3.11591      6.55128        -0.004100     -0.004797     -0.010409
      7.15146      7.16449      8.05661         0.003477     -0.000225     -0.002049
      2.66666      4.94567      6.35683         0.004925     -0.003202     -0.011158
      6.31050      5.15129      8.12627        -0.005704     -0.003512      0.004486
      6.61435      7.22906      6.07000        -0.000729      0.002421     -0.002198
      5.10978      4.12744      8.11936         0.000936      0.000421      0.009685
      4.81470      2.05535      6.06798         0.000092     -0.004462     -0.001290
      4.25183      2.13279      8.05710        -0.001286     -0.001000     -0.003263
      4.12538      4.34299      6.36485         0.000503      0.002070     -0.008310
      2.97078      3.04677      8.08988        -0.006821     -0.004018     -0.001203
      5.50157      6.16576      6.54544         0.004227     -0.000309     -0.004607
      3.79950      6.24476      8.07261         0.006124     -0.000936     -0.003461
      6.81445      5.78459      9.95311        -0.010400     -0.005094     -0.007328
      2.22163      3.50014      4.54569        -0.006405      0.008645     -0.008312
      2.29247      5.80605      2.25136         0.005389      0.001559      0.013627
      6.85103      5.79335     12.20304         0.005198     -0.001226      0.004208
      6.91888      5.96114      4.50247         0.004064      0.011776     -0.000981
      2.20383      3.49170      2.28820        -0.014108     -0.012992     -0.000859
      6.86347      3.47305     12.24279        -0.000882     -0.011642     -0.006698
      2.27568      3.46633      9.93675         0.005931      0.006075      0.000452
      2.24571      3.47052      0.02746         0.007804      0.020651     -0.000343
      4.55991      3.46702      0.01737         0.001199      0.003093      0.002178
      4.59020      3.50561      9.95570        -0.003931     -0.014368      0.005823
      2.25720      1.15569      7.13736        -0.010147      0.023037     -0.018896
      4.50976      3.47979      2.26384        -0.003635      0.000824      0.002391
      4.54577      3.47360     12.20894         0.006156      0.010100      0.020933
      4.51371      3.33020      4.50841        -0.001973     -0.008958     -0.003479
      4.58603      1.16325      2.61271        -0.005861     -0.011830      0.011410
      6.84129      8.11748     12.19317         0.005806     -0.000178      0.003487
      6.84467      8.12743      9.92180        -0.010880      0.002840      0.006877
      4.57499      1.14833      0.14412        -0.007957     -0.002226      0.007329
      2.25893      1.14551      0.03619         0.005888      0.022377      0.002953
      4.52986      8.12877      9.80155         0.005886     -0.003697      0.003919
      4.58253      5.79013      4.54329         0.007464     -0.003738      0.003844
      2.26975      1.15425      2.28744        -0.014853     -0.001702      0.008194
      4.52856      8.12322     12.14406         0.004924      0.001196      0.004586
      2.26405      1.16105      4.58983         0.014937     -0.004902     -0.013639
      4.60099      5.79138      2.28532        -0.001502      0.006080     -0.008727
      4.53742      5.79913     12.19386        -0.004178     -0.001342     -0.003373
      4.49826      5.82253      9.91050         0.007685     -0.013848      0.014424
      4.54750      5.79142      0.02465         0.002690      0.019535     -0.003066
      4.53080      8.12139     14.43146        -0.001907     -0.016637      0.005327
      5.70517      4.64064      8.76680         0.002057      0.000340     -0.015559
      3.40087      4.64712      5.71688        -0.004129     -0.001440      0.014298
      3.44382      2.33233      8.65102         0.007590     -0.000001     -0.009276
      5.77210      2.35681      5.88520         0.003820     -0.003808      0.016726
      3.33483      6.95659      8.64434        -0.008092     -0.000637     -0.007585
      5.65678      6.92968      5.88519        -0.001096      0.005615      0.015648
      3.39841      4.63587      1.09240         0.001045      0.000342     -0.002351
      5.69752      4.63692     13.28618         0.002235      0.000430     -0.003773
      3.38835      4.64246     11.02123         0.000100     -0.000578      0.000865
      5.71506      4.64207      3.42805        -0.000642     -0.000866     -0.001242
      1.09088      2.33347      1.13490        -0.000374      0.000322     -0.005655
      3.40769      2.30972     13.28031         0.000731      0.000184     -0.002725
      5.72450      2.30513     10.98577         0.002085     -0.001587     -0.001515
      3.31535      2.38639      3.38164         0.002249     -0.000803     -0.002134
      5.70780      6.93720      1.12615         0.000364     -0.001066     -0.003276
      8.00323      6.95743     13.26307        -0.001060     -0.001176     -0.003239
      5.67827      6.97459     10.97767        -0.001358     -0.002056     -0.000679
      3.49303      6.89850      3.37758         0.000427      0.000924     -0.001011
 -----------------------------------------------------------------------------------
    total drift:                                0.008562      0.012795      0.113835
